# Powder patterns and thermal motion: Mn5Co3F26, polymorph S61

DFT here is VASP in r²SCAN+rVV10.

The nominal charges in Mn5Co3F26 are Mn +4, Co +2 and F -1.

Conventional cell of polymorph S61 at 300 K, from DFT's static cell and the learned potential's expansion by zero-point and thermal motion together
| Space group | a (Å) | b | c | α (°) | β | γ |
| --- | --- | --- | --- | --- | --- | --- |
| P1 | 5.030 | 5.346 | 15.351 | 88.1 | 89.1 | 89.8 |

Its highest X-ray peaks from 2θ = 3.1° to 70°, simulated for a wavelength of 1.5406 Å and lines 0.12° wide, each given by the reflection that adds the most at its top, and how far the learned potential's own cell would shift that
| h k l | d (Å) | 2θ (°) | Peak's height (highest = 100) | Shift in 2θ (°) |
| --- | --- | --- | --- | --- |
| 0 0 4 | 3.835 | 23.17 | 100 | −0.14 |
| 1 1 0 | 3.667 | 24.25 | 98 | −0.02 |
| 1 1 1 | 3.594 | 24.75 | 60 | −0.05 |
| −1 1 1 | 3.567 | 24.94 | 64 | −0.07 |
| 0 0 5 | 3.068 | 29.08 | 30 | −0.18 |
| 1 3 1 | 1.677 | 54.69 | 31 | 0.24 |

Mean square displacements in S61 at 300 K, in the learned potential (Å²)
| F | Mn | Co |
| --- | --- | --- |
| 0.0130 | 0.0062 | 0.0067 |

Limits and warnings
Texture, absorption, anomalous scattering and diffuse scattering are left out.
The neutron pattern is the nuclei's alone, with no magnetic lines.
No separate long-range electric term is added to the phonons, so the splitting of longitudinal from transverse optical modes is missing at Γ and rough near it.
Fluorescence from Co and Mn would raise the background at this wavelength (copper Kα₁).
